# A search for the full decomposition for F1-1: LiCrGaCuCl6

Its self-consistent runs, the preliminary ones and those for corrections included. Energies and band edges depend on the cutoff and k-points, and different programs and functionals share no zero
| Program | Functional | Cutoff (eV) | Cell | Å³/atom | k-points | Energy (eV) | Pressure (GPa) | Largest force (eV/Å) |
| --- | --- | --- | --- | --- | --- | --- | --- | --- |
| VASP | r2scan+rvv10 (spin) | 500 | Cr2Cl6 | 23.656 | 5 | −79.96390 |  | 0.0427 |
| VASP | r2scan+rvv10 (spin) | 600 | Cr2Cl6 | 22.091 | 5 | −80.05509 | −0.006 | 0.0027 |
| VASP | r2scan+rvv10 | 500 | Cr2Cl6 | 22.091 | 5 | −74.74165 |  | 0.5125 |
| VASP | r2scan+rvv10 (spin) | 500 | Cr2Cl6 | 22.091 | 5 | −80.00687 |  | 0.0046 |
| VASP | r2scan+rvv10 (spin) | 500 | Cr2Cl6 | 22.091 | 5 | −79.98528 |  | 0.0214 |
| VASP | r2scan+rvv10 (spin) | 500 | Cr4Cl12 | 22.091 | 4 | −160.01403 |  | 0.0087 |
| VASP | r2scan+rvv10 (spin) | 500 | Cr2Cl6 | 22.091 | 8 | −80.00793 |  | 0.0039 |
| VASP | r2scan+rvv10 (spin) | 500 | Cr4Cl12 | 22.091 | 4 | −159.97107 |  | 0.0212 |
| VASP | r2scan+rvv10 (spin) | 600 | Cr2Cl6 | 22.091 | 23 | −80.05473 | 0.097 | 0.0022 |
| VASP | r2scan+rvv10 (spin) | 500 | Ga2Cu6 | 12.082 | 12 | −86.15784 |  | 0.0960 |
| VASP | r2scan+rvv10 | 600 | Ga2Cu6 | 11.955 | 15 | −86.08307 | 0.116 | 0.0033 |
| VASP | r2scan+rvv10 (spin) | 500 | Ga2Cu6 | 11.955 | 35 | −86.12575 |  | 0.0041 |
| VASP | r2scan+rvv10 | 500 | Ga2Cu6 | 11.955 | 35 | −86.12575 |  | 0.0030 |
| VASP | r2scan+rvv10 | 600 | Ga2Cu6 | 11.955 | 60 | −86.16151 | 0.212 | 0.0061 |
| VASP | r2scan+rvv10 (spin) | 500 | Li5Cr1Cl8 | 18.702 | 8 | −110.18000 |  | 0.0606 |
| VASP | r2scan+rvv10 (spin) | 600 | Li5Cr1Cl8 | 18.494 | 7 | −110.24161 | 0.006 | 0.0023 |
| VASP | r2scan+rvv10 | 500 | Li5Cr1Cl8 | 18.494 | 7 | −107.11389 |  | 0.2656 |
| VASP | r2scan+rvv10 (spin) | 500 | Li5Cr1Cl8 | 18.494 | 7 | −110.18581 |  | 0.0249 |
| VASP | r2scan+rvv10 (spin) | 500 | Li10Cr2Cl16 | 18.494 | 6 | −220.37652 |  | 0.0048 |
| VASP | r2scan+rvv10 (spin) | 500 | Li5Cr1Cl8 | 18.494 | 10 | −110.18655 |  | 0.0251 |
| VASP | r2scan+rvv10 (spin) | 600 | Li5Cr1Cl8 | 18.494 | 18 | −110.24190 | 0.049 | 0.0028 |
| VASP | r2scan+rvv10 (spin) | 500 | Li4Ga4Cl16 | 25.151 | 5 | −191.29843 |  | 0.0605 |
| VASP | r2scan+rvv10 | 600 | Li4Ga4Cl16 | 23.249 | 5 | −191.50740 | 0.001 | 0.0179 |
| VASP | r2scan+rvv10 | 600 | Li4Ga4Cl16 | 23.249 | 15 | −191.50814 | 0.062 | 0.0130 |
| VASP | r2scan+rvv10 (spin) | 500 | Cu1Ga3Li4 | 13.994 | 9 | −62.38195 |  | 0.1006 |
| VASP | r2scan+rvv10 | 600 | Cu1Ga3Li4 | 13.823 | 15 | −62.25553 | −0.032 | 0.0007 |
| VASP | r2scan+rvv10 | 600 | Cu1Ga3Li4 | 13.823 | 50 | −62.39552 | −0.336 | 0.0519 |
| VASP | r2scan+rvv10 | 600 | Cu1Ga3Li4 | 13.740 | 50 | −62.43475 | 0.007 | 0.0042 |
| VASP | r2scan+rvv10 (spin) | 500 | Li11Ga12 | 14.958 | 8 | −185.21672 |  | 0.1578 |
| VASP | r2scan+rvv10 | 600 | Li11Ga12 | 14.882 | 10 | −185.18535 | 0.037 | 0.0265 |
| VASP | r2scan+rvv10 | 600 | Li11Ga12 | 14.882 | 45 | −185.17344 | −0.083 | 0.0317 |
| VASP | r2scan+rvv10 (spin) | 500 | Li6Ga4Cu2 | 13.591 | 9 | −92.96044 |  | 0.0271 |
| VASP | r2scan+rvv10 | 600 | Li6Ga4Cu2 | 13.577 | 12 | −92.99661 | −0.041 | 0.0231 |
| VASP | r2scan+rvv10 | 600 | Li6Ga4Cu2 | 13.577 | 48 | −93.07281 | −0.296 | 0.1263 |
| VASP | r2scan+rvv10 (spin) | 500 | Cu5Ga2Li1 | 12.193 | 15 | −80.01572 |  | 0.1016 |
| VASP | r2scan+rvv10 | 600 | Cu5Ga2Li1 | 12.021 | 16 | −79.91912 | 0.181 | 0.0013 |
| VASP | r2scan+rvv10 (spin) | 500 | Cu5Ga2Li1 | 12.021 | 39 | −79.92729 |  | 0.0192 |
| VASP | r2scan+rvv10 | 500 | Cu5Ga2Li1 | 12.021 | 39 | −79.92727 |  | 0.0190 |
| VASP | r2scan+rvv10 | 600 | Cu5Ga2Li1 | 12.021 | 60 | −79.88743 | 0.458 | 0.0007 |
| VASP | r2scan+rvv10 (spin) | 500 | Li5Ga4 | 14.825 | 12 | −67.37094 |  | 0.0476 |
| VASP | r2scan+rvv10 | 600 | Li5Ga4 | 14.632 | 12 | −67.39527 | 0.007 | 0.0255 |
| VASP | r2scan+rvv10 | 600 | Li5Ga4 | 14.632 | 50 | −67.52835 | −0.020 | 0.0459 |
| VASP | r2scan+rvv10 (spin) | 500 | Li1Ga1Cu2 | 12.401 | 10 | −36.85757 |  | 0.0000 |
| VASP | r2scan+rvv10 | 600 | Li1Ga1Cu2 | 12.186 | 16 | −36.85243 | 0.046 | 0.0000 |
| VASP | r2scan+rvv10 (spin) | 500 | Li1Ga1Cu2 | 12.186 | 29 | −36.91801 |  | 0.0000 |
| VASP | r2scan+rvv10 | 500 | Li1Ga1Cu2 | 12.186 | 29 | −36.91802 |  | 0.0000 |
| VASP | r2scan+rvv10 | 600 | Li1Ga1Cu2 | 12.186 | 84 | −36.89067 | −0.035 | 0.0000 |
